# Phonons of Cu in DFT: Rb3Cu2SeBr3

Calculated with VASP (r²SCAN+rVV10) and phonopy.

## The displacements

| Run | Atom | Displacement (Å) | Energy above the undisplaced cell (meV) | Restoring force over displacement (eV/Å²) | Electronic steps |
| --- | --- | --- | --- | --- | --- |
| 1 | Cu 1 | 0.0000 0.0141 0.0141 | 1.58 | 7.936 | 13 |
| 2 | Cu 1 | 0.0000 −0.0141 −0.0141 | 1.58 | 7.935 | 13 |

## The run that the report quotes

```
DAV:   7    -0.284762368332E+03   -0.50595E-04   -0.25356E-04 12124   0.151E-01    0.307E-01
DAV:   8    -0.284762402413E+03   -0.34081E-04   -0.25995E-04 11364   0.131E-01    0.179E-01
DAV:   9    -0.284762399841E+03    0.25720E-05   -0.14604E-04 11484   0.113E-01    0.107E-01
DAV:  10    -0.284762398201E+03    0.16405E-05   -0.59515E-05 11156   0.650E-02    0.612E-02
DAV:  11    -0.284762396003E+03    0.21975E-05   -0.24718E-05 13492   0.451E-02    0.223E-02
DAV:  12    -0.284762396094E+03   -0.90775E-07   -0.81115E-06 10308   0.241E-02    0.936E-03
DAV:  13    -0.284762395694E+03    0.39986E-06   -0.11533E-06  5356   0.103E-02
   1 F= -.28476240E+03 E0= -.28474187E+03  d E =-.410434E-01
```

```
  FREE ENERGIE OF THE ION-ELECTRON SYSTEM (eV)
  ---------------------------------------------------
  free  energy   TOTEN  =      -284.76239569 eV

  energy  without entropy=     -284.72135234  energy(sigma->0) =     -284.74187401
 POSITION                                       TOTAL-FORCE (eV/Angst)
 -----------------------------------------------------------------------------------
      0.00000      0.01414      0.01414         0.000000     -0.112228     -0.112228
      0.00000      1.78035      1.78035         0.000000      0.031153      0.031153
      0.00000      3.56071      3.56071         0.000000      0.027953      0.027953
      1.78035      0.00000      1.78035         0.016098     -0.001372      0.014127
      1.78035      1.78035      3.56071         0.000089      0.001539      0.001386
      1.78035      3.56071      5.34106        -0.015254      0.013506     -0.001137
      3.56071      0.00000      3.56071         0.015254     -0.001137      0.013506
      3.56071      1.78035      5.34106        -0.016098      0.014127     -0.001372
      3.56071      3.56071      7.12141        -0.000089      0.001386      0.001539
      1.78035      1.78035      0.00000         0.016098      0.014127     -0.001372
      1.78035      3.56071      1.78035         0.000089      0.001386      0.001539
      1.78035      5.34106      3.56071        -0.015254     -0.001137      0.013506
      3.56071      1.78035      1.78035         0.000863      0.000622      0.000622
      3.56071      3.56071      3.56071        -0.000990      0.000443      0.000443
      3.56071      5.34106      5.34106        -0.000137     -0.000726     -0.000726
      5.34106      1.78035      3.56071         0.000000     -0.001916     -0.001784
      5.34106      3.56071      5.34106         0.000000      0.000622     -0.000747
      5.34106      5.34106      7.12141         0.000000     -0.000713      0.000886
      3.56071      3.56071      0.00000         0.015254      0.013506     -0.001137
      3.56071      5.34106      1.78035        -0.016098     -0.001372      0.014127
      3.56071      7.12141      3.56071        -0.000089      0.001539      0.001386
      5.34106      3.56071      1.78035         0.000000     -0.001784     -0.001916
      5.34106      5.34106      3.56071         0.000000     -0.000747      0.000622
      5.34106      7.12141      5.34106        -0.000000      0.000886     -0.000713
      7.12141      3.56071      3.56071         0.000990      0.000443      0.000443
      7.12141      5.34106      5.34106         0.000137     -0.000726     -0.000726
      7.12141      7.12141      7.12141        -0.000863      0.000622      0.000622
 -----------------------------------------------------------------------------------
    total drift:                                0.000002     -0.000873     -0.000873
```

## Frequencies at the wave vectors that the supercell holds, in THz

(0.000, 0.000, 0.333): 3.16 3.16 7.04

(0.000, −0.333, 0.333): 4.60 6.66 6.73

(0.000, −0.333, −0.333): 4.79 4.79 6.98
